# A comparison of magnetic orders under pressure for CuO: SrCoCu3O4

Its self-consistent runs, the preliminary ones and those for corrections included. Energies and band edges depend on the cutoff and k-points, and different programs and functionals share no zero. A gap that is reported also takes in k-points off these meshes
| Program | Functional | Cutoff (eV) | Cell | Å³/atom | k-points | Energy (eV) | Band edges on its mesh (eV) | Pressure (GPa) | Largest force (eV/Å) |
| --- | --- | --- | --- | --- | --- | --- | --- | --- | --- |
| Our DFT code | r2scan+rvv10 (spin) | 500 | Cu4O4 | 10.642 | 93 | −28789.69160 | 11.1862 11.5907 | −0.176 | 0.0009 |
| Our DFT code | r2scan+rvv10 (spin) | 500 | Cu4O4 | 10.749 | 93 | −28789.68802 | 10.9941 11.4059 | −1.714 | 0.0019 |
| Our DFT code | r2scan+rvv10 (spin) | 500 | Cu4O4 | 10.749 | 93 | −28789.68841 | 10.9951 11.4077 | −1.695 | 0.0001 |
| Our DFT code | r2scan+rvv10 (spin) | 500 | Cu4O4 | 10.749 | 93 | −28789.67553 | 10.9729 11.3781 | −2.415 | 0.0008 |
| Our DFT code | r2scan+rvv10 (spin) | 500 | Cu4O4 | 10.432 | 93 | −28789.67313 |  | 3.230 | 0.0014 |
| Our DFT code | r2scan+rvv10 (spin) | 500 | Cu4O4 | 10.857 | 93 | −28789.67551 | 10.8010 11.2206 | −3.303 | 0.0003 |
| Our DFT code | r2scan+rvv10 (spin) | 500 | Cu4O4 | 10.432 | 93 | −28789.67308 |  | 3.220 | 0.0016 |
| Our DFT code | r2scan+rvv10 (spin) | 500 | Cu4O4 | 10.857 | 93 | −28789.67558 | 10.8012 11.2205 | −3.297 | 0.0002 |
| Our DFT code | r2scan+rvv10 (spin) | 500 | Cu4O4 | 10.432 | 192 | −28789.67307 | 11.5619 11.9664 | 3.220 | 0.0016 |
| Our DFT code | r2scan+rvv10 (spin) | 500 | Cu4O4 | 10.642 | 192 | −28789.69161 | 11.1730 11.5909 | −0.176 | 0.0009 |
| Our DFT code | r2scan+rvv10 (spin) | 500 | Cu4O4 | 10.857 | 192 | −28789.67557 | 10.7919 11.2215 | −3.296 | 0.0002 |
| Our DFT code | r2scan+rvv10 (spin) | 500 | Cu4O4 | 10.432 | 192 | −28789.52030 |  | 3.354 | 0.0000 |
| Our DFT code | r2scan+rvv10 (spin) | 500 | Cu4O4 | 10.642 | 192 | −28789.53725 |  | −0.016 | 0.0000 |
| Our DFT code | r2scan+rvv10 (spin) | 500 | Cu4O4 | 10.857 | 192 | −28789.51983 |  | −3.112 | 0.0000 |
